# A comparison of methods: NaLi6Cr8CuO28 (part 1 of 2)

The nominal charges in NaLi6Cr8CuO28 are Na +1, Li +1, Cr +6, Cu +1 and O -2.

VASP's OUTCAR for polymorph F1, relaxed in r2SCAN+D3(BJ)
  FREE ENERGIE OF THE ION-ELECTRON SYSTEM (eV)
  ---------------------------------------------------
  free  energy   TOTEN  =      -430.19230590 eV
  energy  without entropy=     -430.19230590  energy(sigma->0) =     -430.19230590
 Edisp (eV)   -3.47359
  in kB      -8.61109    -8.26053    -8.52640     0.01452     0.16961     0.17968
  external pressure =       -8.47 kB  Pullay stress =        0.00 kB
 VOLUME and BASIS-vectors are now :
 -----------------------------------------------------------------------------
  energy-cutoff  :      600.00
  volume of cell :      541.40
      direct lattice vectors                 reciprocal lattice vectors
     7.966309238  0.006526343  0.005173847     0.125594575 -0.065265369 -0.019188787
     3.690089413  7.099644090  0.004915238    -0.000100891  0.140920087 -0.022412982
     2.255963851  1.525072715  9.578634795    -0.000067787 -0.000037060  0.104420877
  length of vectors
     7.966313591  8.001358024  9.958185790     0.142834783  0.142691355  0.104420905

VASP's OUTCAR for polymorph F1, relaxed in r2SCAN+D4
  FREE ENERGIE OF THE ION-ELECTRON SYSTEM (eV)
  ---------------------------------------------------
  free  energy   TOTEN  =      -429.47908004 eV
  energy  without entropy=     -429.47908004  energy(sigma->0) =     -429.47908004
  Edisp (eV):   -2.73311
  in kB      -8.85426    -8.62090    -8.76206    -0.09786     0.17541     0.16447
  external pressure =       -8.75 kB  Pullay stress =        0.00 kB
 VOLUME and BASIS-vectors are now :
 -----------------------------------------------------------------------------
  energy-cutoff  :      600.00
  volume of cell :      546.72
      direct lattice vectors                 reciprocal lattice vectors
     7.998107790  0.005959768  0.003190123     0.125085652 -0.065045987 -0.019080984
     3.704291714  7.121498813  0.006751510    -0.000095749  0.140490926 -0.022407435
     2.262445908  1.533371475  9.604319131    -0.000041481 -0.000077155  0.104141912
  length of vectors
     7.998110646  8.027301416  9.985631454     0.142272572  0.142266661  0.104141949

VASP's OUTCAR for polymorph F1, relaxed in r2SCAN+rVV10
  FREE ENERGIE OF THE ION-ELECTRON SYSTEM (eV)
  ---------------------------------------------------
  free  energy   TOTEN  =      -416.68004148 eV
  energy  without entropy=     -416.68004148  energy(sigma->0) =     -416.68004148
  in kB      -8.83757    -9.18738    -8.96525     0.08054    -0.03822     0.05214
  external pressure =       -9.00 kB  Pullay stress =        0.00 kB
 VOLUME and BASIS-vectors are now :
 -----------------------------------------------------------------------------
  energy-cutoff  :      600.00
  volume of cell :      540.42
      direct lattice vectors                 reciprocal lattice vectors
     7.985145099 -0.024214963  0.058464864     0.125195070 -0.065317151 -0.021935433
     3.695002969  7.055385193  0.080167035     0.000561793  0.141646724 -0.018062637
     2.316719260  1.215422018  9.603363113    -0.000766872 -0.000784792  0.104414513
  length of vectors
     7.985395842  7.964793401  9.953342247     0.142903110  0.142794849  0.104420278

VASP's OUTCAR for polymorph F3, relaxed in r2SCAN+D3(BJ)
  FREE ENERGIE OF THE ION-ELECTRON SYSTEM (eV)
  ---------------------------------------------------
  free  energy   TOTEN  =      -430.09281373 eV
  energy  without entropy=     -430.09281373  energy(sigma->0) =     -430.09281373
 Edisp (eV)   -3.46418
  in kB      -9.48963    -9.39255    -9.35267    -0.13789     0.12828     0.06649
  external pressure =       -9.41 kB  Pullay stress =        0.00 kB
 VOLUME and BASIS-vectors are now :
 -----------------------------------------------------------------------------
  energy-cutoff  :      600.00
  volume of cell :      542.80
      direct lattice vectors                 reciprocal lattice vectors
     7.949265739  0.004342254 -0.001498065     0.125829086 -0.062909202 -0.016235881
     3.557819127  7.114450066  0.006944823    -0.000081228  0.140622484 -0.023419326
     2.038991452  1.600261266  9.601774537     0.000019691 -0.000111525  0.104161821
  length of vectors
     7.949267066  7.954465721  9.945471156     0.141612607  0.142559301  0.104161883

VASP's OUTCAR for polymorph F3, relaxed in r2SCAN+D4
  FREE ENERGIE OF THE ION-ELECTRON SYSTEM (eV)
  ---------------------------------------------------
  free  energy   TOTEN  =      -429.38891359 eV
  energy  without entropy=     -429.38891359  energy(sigma->0) =     -429.38891359
  Edisp (eV):   -2.73960
  in kB      -8.92687    -8.90606    -9.03947    -0.02157     0.17482     0.02428
  external pressure =       -8.96 kB  Pullay stress =        0.00 kB
 VOLUME and BASIS-vectors are now :
 -----------------------------------------------------------------------------
  energy-cutoff  :      600.00
  volume of cell :      546.88
      direct lattice vectors                 reciprocal lattice vectors
     7.972329861  0.008047175 -0.004937283     0.125487227 -0.062779795 -0.016129485
     3.571448248  7.136667954  0.008220197    -0.000156056  0.140226502 -0.023434700
     2.041491420  1.609604761  9.617817064     0.000064552 -0.000152077  0.103985447
  length of vectors
     7.972335451  7.980434803  9.962977456     0.141239184  0.142171310  0.103985578

VASP's OUTCAR for polymorph F3, relaxed in r2SCAN+rVV10
  FREE ENERGIE OF THE ION-ELECTRON SYSTEM (eV)
  ---------------------------------------------------
  free  energy   TOTEN  =      -416.57944655 eV
  energy  without entropy=     -416.57944655  energy(sigma->0) =     -416.57944655
  in kB      -8.47954    -8.48879    -8.34734    -0.06679     0.27288     0.07423
  external pressure =       -8.44 kB  Pullay stress =        0.00 kB
 VOLUME and BASIS-vectors are now :
 -----------------------------------------------------------------------------
  energy-cutoff  :      600.00
  volume of cell :      540.76
      direct lattice vectors                 reciprocal lattice vectors
     7.932962905 -0.019885308  0.036167280     0.125971012 -0.063179597 -0.016028534
     3.564310852  7.094949831  0.046403030     0.000456508  0.140864330 -0.022681481
     1.995850640  1.541094877  9.611207577    -0.000476237 -0.000442348  0.104215021
  length of vectors
     7.933070272  7.940074193  9.936483497     0.141835366  0.142679422  0.104217048

VASP's OUTCAR for polymorph F2, relaxed in r2SCAN+D3(BJ)
  FREE ENERGIE OF THE ION-ELECTRON SYSTEM (eV)
  ---------------------------------------------------
  free  energy   TOTEN  =      -430.22691710 eV
  energy  without entropy=     -430.22691710  energy(sigma->0) =     -430.22691710
 Edisp (eV)   -3.51807
  in kB      -9.31899    -8.68721    -8.69591    -0.11438    -0.06624    -0.06118
  external pressure =       -8.90 kB  Pullay stress =        0.00 kB
 VOLUME and BASIS-vectors are now :
 -----------------------------------------------------------------------------
  energy-cutoff  :      600.00
  volume of cell :      534.70
      direct lattice vectors                 reciprocal lattice vectors
     7.189366232 -0.020618677  0.017089969     0.139143819 -0.009873293 -0.032735388
     0.575943891  8.172932704 -0.016945840     0.000360761  0.122320997 -0.004186474
     2.163161234  0.305159937  9.102613258    -0.000260568  0.000246255  0.109912228
  length of vectors
     7.189416111  8.193218386  9.361087396     0.143283251  0.122393150  0.109912813

VASP's OUTCAR for polymorph F2, relaxed in r2SCAN+D4
  FREE ENERGIE OF THE ION-ELECTRON SYSTEM (eV)
  ---------------------------------------------------
  free  energy   TOTEN  =      -429.50773962 eV
  energy  without entropy=     -429.50773962  energy(sigma->0) =     -429.50773962
  Edisp (eV):   -2.77980
  in kB      -8.42716    -8.02415    -8.07145    -0.18484    -0.14279     0.16073
  external pressure =       -8.17 kB  Pullay stress =        0.00 kB
 VOLUME and BASIS-vectors are now :
 -----------------------------------------------------------------------------
  energy-cutoff  :      600.00
  volume of cell :      539.28
      direct lattice vectors                 reciprocal lattice vectors
     7.200859746 -0.025961277  0.017887504     0.138918161 -0.009788564 -0.032666389
     0.570830030  8.204193371 -0.030876096     0.000449134  0.121842708 -0.003966889
     2.167349289  0.289268829  9.130260888    -0.000270642  0.000431217  0.109576479
  length of vectors
     7.200928762  8.224085914  9.388436680     0.143042527  0.121908094  0.109577661

VASP's OUTCAR for polymorph F2, relaxed in r2SCAN+rVV10
  FREE ENERGIE OF THE ION-ELECTRON SYSTEM (eV)
  ---------------------------------------------------
  free  energy   TOTEN  =      -416.71405119 eV
  energy  without entropy=     -416.71405119  energy(sigma->0) =     -416.71405119
  in kB      -7.87284    -8.05352    -7.96372     0.02869    -0.29654    -0.09666
  external pressure =       -7.96 kB  Pullay stress =        0.00 kB
 VOLUME and BASIS-vectors are now :
 -----------------------------------------------------------------------------
  energy-cutoff  :      600.00
  volume of cell :      531.99
      direct lattice vectors                 reciprocal lattice vectors
     7.177905698 -0.026624907  0.047567175     0.139485681 -0.010684202 -0.031524516
     0.628596405  8.155922150  0.017150943     0.000482984  0.122582045 -0.004269243
     2.080039581  0.308696691  9.098872803    -0.000730115 -0.000175206  0.110076575
  length of vectors
     7.178112686  8.180127977  9.338701440     0.143402240  0.122657318  0.110079136

VASP's OUTCAR for polymorph S22, relaxed in r2SCAN+D3(BJ)
  FREE ENERGIE OF THE ION-ELECTRON SYSTEM (eV)
  ---------------------------------------------------
  free  energy   TOTEN  =      -430.05119597 eV
  energy  without entropy=     -430.05119597  energy(sigma->0) =     -430.05119597
 Edisp (eV)   -3.37224
  in kB      -7.43649    -7.08909    -7.16110    -0.25678    -0.02280    -0.02584
  external pressure =       -7.23 kB  Pullay stress =        0.00 kB
 VOLUME and BASIS-vectors are now :
 -----------------------------------------------------------------------------
  energy-cutoff  :      600.00
  volume of cell :      557.57
      direct lattice vectors                 reciprocal lattice vectors
     7.535305734 -0.011258784  0.001631704     0.132692747 -0.017304202 -0.046110684
     1.077057541  8.260561659 -0.000535846     0.000181356  0.121033343 -0.002378432
     3.134718119  0.171307399  8.956492933    -0.000024163  0.000010394  0.111659103
  length of vectors
     7.535314322  8.330482108  9.490762328     0.141537965  0.121056846  0.111659106

VASP's OUTCAR for polymorph S22, relaxed in r2SCAN+D4
  FREE ENERGIE OF THE ION-ELECTRON SYSTEM (eV)
  ---------------------------------------------------
  free  energy   TOTEN  =      -429.40353908 eV
  energy  without entropy=     -429.40353908  energy(sigma->0) =     -429.40353908
  Edisp (eV):   -2.68546
  in kB      -8.03542    -8.20112    -8.16015     0.14733    -0.01132    -0.01402
  external pressure =       -8.13 kB  Pullay stress =        0.00 kB
 VOLUME and BASIS-vectors are now :
 -----------------------------------------------------------------------------
  energy-cutoff  :      600.00
  volume of cell :      562.66
      direct lattice vectors                 reciprocal lattice vectors
     7.409986286 -0.297459036 -0.054880304     0.134139013 -0.012077416 -0.044446141
     0.745366248  8.324165821 -0.012413190     0.004788407  0.119700027 -0.002256227
     3.008792653  0.050539095  9.066840940     0.000818480  0.000090775  0.110019883
  length of vectors
     7.416157394  8.357479377  9.553166598     0.141825943  0.119817010  0.110022964

VASP's OUTCAR for polymorph S22, relaxed in r2SCAN+rVV10
  FREE ENERGIE OF THE ION-ELECTRON SYSTEM (eV)
  ---------------------------------------------------
  free  energy   TOTEN  =      -416.51802873 eV
  energy  without entropy=     -416.51802873  energy(sigma->0) =     -416.51802873
  in kB      -8.46251    -8.48307    -8.60875    -0.14627     0.18330     0.03350
  external pressure =       -8.52 kB  Pullay stress =        0.00 kB
 VOLUME and BASIS-vectors are now :
 -----------------------------------------------------------------------------
  energy-cutoff  :      600.00
  volume of cell :      557.52
      direct lattice vectors                 reciprocal lattice vectors
     7.538998177 -0.028404631  0.011369298     0.132644341 -0.018155404 -0.045837705
     1.121090132  8.255916186 -0.025813435     0.000460306  0.121054022 -0.002792914
     3.121857989  0.194777882  8.956829951    -0.000167045  0.000371921  0.111696778
  length of vectors
     7.539060260  8.331726201  9.487293529     0.141510547  0.121087111  0.111697522

VASP's OUTCAR for polymorph S38, relaxed in r2SCAN+D3(BJ)
  FREE ENERGIE OF THE ION-ELECTRON SYSTEM (eV)
  ---------------------------------------------------
  free  energy   TOTEN  =      -430.21063974 eV
  energy  without entropy=     -430.21063974  energy(sigma->0) =     -430.21063974
 Edisp (eV)   -3.49027
  in kB      -8.26097    -8.39153    -8.38843     0.00734     0.09789    -0.21356
  external pressure =       -8.35 kB  Pullay stress =        0.00 kB
 VOLUME and BASIS-vectors are now :
 -----------------------------------------------------------------------------
  energy-cutoff  :      600.00
  volume of cell :      538.53
      direct lattice vectors                 reciprocal lattice vectors
     6.645221400  0.001822636 -0.000107520     0.150479099  0.020756381  0.044265586
    -1.050990393  7.618772703  0.000314827    -0.000035297  0.131248076  0.043330062
    -2.644394781 -3.512199484 10.636404968     0.000001522 -0.000003675  0.094015894
  length of vectors
     6.645221651  7.690921818 11.509191094     0.158222086  0.138215604  0.094015894

VASP's OUTCAR for polymorph S38, relaxed in r2SCAN+D4
  FREE ENERGIE OF THE ION-ELECTRON SYSTEM (eV)
  ---------------------------------------------------
  free  energy   TOTEN  =      -429.49254691 eV
  energy  without entropy=     -429.49254691  energy(sigma->0) =     -429.49254691
  Edisp (eV):   -2.74935
  in kB      -8.98475    -9.08129    -9.07246     0.04983     0.06746    -0.07970
  external pressure =       -9.05 kB  Pullay stress =        0.00 kB
 VOLUME and BASIS-vectors are now :
 -----------------------------------------------------------------------------
  energy-cutoff  :      600.00
  volume of cell :      542.56
      direct lattice vectors                 reciprocal lattice vectors
     6.653410547  0.000566351 -0.000383150     0.150299637  0.020690044  0.044130217
    -1.053726462  7.644109904  0.004933860    -0.000008650  0.130790651  0.043125251
    -2.647430107 -3.516894140 10.665537288     0.000005403 -0.000059760  0.093741563
  length of vectors
     6.653410582  7.716396829 11.538245803     0.158004857  0.137717035  0.093741582

VASP's OUTCAR for polymorph S38, relaxed in r2SCAN+rVV10
  FREE ENERGIE OF THE ION-ELECTRON SYSTEM (eV)
  ---------------------------------------------------
  free  energy   TOTEN  =      -416.70782266 eV
  energy  without entropy=     -416.70782266  energy(sigma->0) =     -416.70782266
  in kB      -7.82527    -7.97955    -7.98009     0.06321    -0.17495     0.02324
  external pressure =       -7.93 kB  Pullay stress =        0.00 kB
 VOLUME and BASIS-vectors are now :
 -----------------------------------------------------------------------------
  energy-cutoff  :      600.00
  volume of cell :      538.18
      direct lattice vectors                 reciprocal lattice vectors
     6.648302683  0.003942767 -0.002401250     0.150417788  0.021056699  0.044146065
    -1.058088577  7.610993736 -0.025077147    -0.000062503  0.131521553  0.042901729
    -2.638581792 -3.474456662 10.647613208     0.000033775  0.000314507  0.094028759
  length of vectors
     6.648304285  7.684230993 11.506764532     0.158170069  0.138341900  0.094029291

VASP's OUTCAR for polymorph S53, relaxed in r2SCAN+D3(BJ)
  FREE ENERGIE OF THE ION-ELECTRON SYSTEM (eV)
  ---------------------------------------------------
  free  energy   TOTEN  =      -430.07782078 eV
  energy  without entropy=     -430.07782078  energy(sigma->0) =     -430.07782078
 Edisp (eV)   -3.38149
  in kB      -7.87626    -7.85453    -7.87158     0.05246     0.08726     0.05930
  external pressure =       -7.87 kB  Pullay stress =        0.00 kB
 VOLUME and BASIS-vectors are now :
 -----------------------------------------------------------------------------
  energy-cutoff  :      600.00
  volume of cell :      555.75
      direct lattice vectors                 reciprocal lattice vectors
     7.765305829  0.000735833  0.004510519     0.128797851 -0.067249951 -0.023327438
     3.856052728  7.385009682  0.000418478    -0.000004745  0.135412703 -0.013922464
     2.275850260  0.996618494  9.692537929    -0.000059937  0.000025449  0.103183609
  length of vectors
     7.765307174  8.331117022 10.005899977     0.147158458  0.136126541  0.103183630

VASP's OUTCAR for polymorph S53, relaxed in r2SCAN+D4
  FREE ENERGIE OF THE ION-ELECTRON SYSTEM (eV)
  ---------------------------------------------------
  free  energy   TOTEN  =      -429.40466005 eV
  energy  without entropy=     -429.40466005  energy(sigma->0) =     -429.40466005
  Edisp (eV):   -2.67644
  in kB      -8.83471    -8.87360    -8.77622    -0.10515     0.11246     0.01464
  external pressure =       -8.83 kB  Pullay stress =        0.00 kB
 VOLUME and BASIS-vectors are now :
 -----------------------------------------------------------------------------
  energy-cutoff  :      600.00
  volume of cell :      561.70
      direct lattice vectors                 reciprocal lattice vectors
     7.812831984  0.003189971  0.011208043     0.128055509 -0.067113324 -0.023384122
     3.881984153  7.405430297  0.004550691    -0.000035191  0.135063038 -0.013909891
     2.298421732  1.000991813  9.713671432    -0.000147739  0.000014163  0.102981184
  length of vectors
     7.812840675  8.361233136 10.031955929     0.146455553  0.135777430  0.102981291

VASP's OUTCAR for polymorph S53, relaxed in r2SCAN+rVV10
  FREE ENERGIE OF THE ION-ELECTRON SYSTEM (eV)
  ---------------------------------------------------
  free  energy   TOTEN  =      -416.55006472 eV
  energy  without entropy=     -416.55006472  energy(sigma->0) =     -416.55006472
  in kB      -8.43493    -8.32321    -8.48270     0.06701    -0.10932     0.00895
  external pressure =       -8.41 kB  Pullay stress =        0.00 kB
 VOLUME and BASIS-vectors are now :
 -----------------------------------------------------------------------------
  energy-cutoff  :      600.00
  volume of cell :      556.15
      direct lattice vectors                 reciprocal lattice vectors
     7.762704976  0.167319810 -0.000878115     0.130241406 -0.066083445 -0.035826577
     3.749431743  7.470001913 -0.148275445    -0.002920585  0.135557855  0.011241935
     2.287813945 -0.756102207  9.711615560    -0.000032815  0.002063701  0.103137880
  length of vectors
     7.764508048  8.359494756 10.006061162     0.150377489  0.136054559  0.103158530

VASP's OUTCAR for polymorph S64, relaxed in r2SCAN+D3(BJ)
  FREE ENERGIE OF THE ION-ELECTRON SYSTEM (eV)
  ---------------------------------------------------
  free  energy   TOTEN  =      -430.22079665 eV
  energy  without entropy=     -430.22079665  energy(sigma->0) =     -430.22079665
 Edisp (eV)   -3.35157
  in kB      -7.35479    -7.60606    -7.66494    -0.20479    -0.01885    -0.06131
  external pressure =       -7.54 kB  Pullay stress =        0.00 kB
 VOLUME and BASIS-vectors are now :
 -----------------------------------------------------------------------------
  energy-cutoff  :      600.00
  volume of cell :      560.98
      direct lattice vectors                 reciprocal lattice vectors
     7.371819124 -0.000333338 -0.004880006     0.135652994  0.000989795  0.001845306
    -0.060025888  8.224714351  0.001035802     0.000040236  0.121578455  0.052476820
    -0.096717322 -3.993364473  9.251912990     0.000071547 -0.000013089  0.108080853
  length of vectors
     7.371820747  8.224933454 10.077410780     0.135669155  0.132420311  0.108080878

VASP's OUTCAR for polymorph S64, relaxed in r2SCAN+D4
  FREE ENERGIE OF THE ION-ELECTRON SYSTEM (eV)
  ---------------------------------------------------
  free  energy   TOTEN  =      -429.54525037 eV
  energy  without entropy=     -429.54525037  energy(sigma->0) =     -429.54525037
  Edisp (eV):   -2.65044
  in kB      -9.89812    -9.40313    -9.71319    -0.18215     0.01743    -0.09426
  external pressure =       -9.67 kB  Pullay stress =        0.00 kB
 VOLUME and BASIS-vectors are now :
 -----------------------------------------------------------------------------
  energy-cutoff  :      600.00
  volume of cell :      566.08
      direct lattice vectors                 reciprocal lattice vectors
     7.402823214 -0.006209787 -0.006707190     0.135086215  0.001093295  0.001875675
    -0.066827379  8.253404934  0.002161402     0.000149090  0.121149603  0.052388070
    -0.096212269 -4.005951739  9.264204688     0.000097766 -0.000027473  0.107931483
  length of vectors
     7.402828857  8.253675762 10.093680926     0.135103660  0.131991509  0.107931531

VASP's OUTCAR for polymorph S64, relaxed in r2SCAN+rVV10
  FREE ENERGIE OF THE ION-ELECTRON SYSTEM (eV)
  ---------------------------------------------------
  free  energy   TOTEN  =      -416.67075730 eV
  energy  without entropy=     -416.67075730  energy(sigma->0) =     -416.67075730
  in kB      -8.74138    -8.85018    -8.41832    -0.01366     0.34169     0.25610
  external pressure =       -8.67 kB  Pullay stress =        0.00 kB
 VOLUME and BASIS-vectors are now :
 -----------------------------------------------------------------------------
  energy-cutoff  :      600.00
  volume of cell :      561.26
      direct lattice vectors                 reciprocal lattice vectors
     7.373717359 -0.029348606 -0.002490441     0.135617932  0.000435927 -0.001804775
    -0.026967629  8.219771033 -0.041043580     0.000465251  0.121394501 -0.053054373
     0.109985574  4.037863764  9.240060718     0.000038619  0.000539342  0.107988248
  length of vectors
     7.373776185  8.219917741 10.084401949     0.135630641  0.132482482  0.107989601

VASP's OUTCAR for polymorph S34, relaxed in r2SCAN+D3(BJ)
  FREE ENERGIE OF THE ION-ELECTRON SYSTEM (eV)
  ---------------------------------------------------
  free  energy   TOTEN  =      -430.14981766 eV
  energy  without entropy=     -430.14981766  energy(sigma->0) =     -430.14981766
 Edisp (eV)   -3.49413
  in kB      -7.56651    -7.73963    -7.86486     0.00760    -0.01261    -0.01156
  external pressure =       -7.72 kB  Pullay stress =        0.00 kB
 VOLUME and BASIS-vectors are now :
 -----------------------------------------------------------------------------
  energy-cutoff  :      600.00
  volume of cell :      538.43
      direct lattice vectors                 reciprocal lattice vectors
     7.772135953  0.004483398  0.001118322     0.128705555 -0.065778333 -0.019816774
     3.664986308  7.171482899 -0.001215659    -0.000076926  0.139476328 -0.024541382
     2.357386153  1.701511312  9.662830009    -0.000014905  0.000025160  0.103488556
  length of vectors
     7.772137327  8.053713000 10.090723165     0.145892472  0.141618966  0.103488560

VASP's OUTCAR for polymorph S34, relaxed in r2SCAN+D4
  FREE ENERGIE OF THE ION-ELECTRON SYSTEM (eV)
  ---------------------------------------------------
  free  energy   TOTEN  =      -429.42744499 eV
  energy  without entropy=     -429.42744499  energy(sigma->0) =     -429.42744499
  Edisp (eV):   -2.74858
  in kB      -7.94389    -8.05061    -8.01640    -0.01308    -0.12397    -0.02498
  external pressure =       -8.00 kB  Pullay stress =        0.00 kB
 VOLUME and BASIS-vectors are now :
 -----------------------------------------------------------------------------
  energy-cutoff  :      600.00
  volume of cell :      542.41
      direct lattice vectors                 reciprocal lattice vectors
     7.805259165 -0.000973573  0.000532904     0.128111920 -0.065623485 -0.019939086
     3.679469495  7.182124701  0.003402756     0.000019015  0.139236256 -0.024132293
     2.364853075  1.676731816  9.676114523    -0.000007062 -0.000045350  0.103356853
  length of vectors
     7.805259244  8.069784542 10.101047070     0.145315770  0.141312076  0.103356863

VASP's OUTCAR for polymorph S34, relaxed in r2SCAN+rVV10
  FREE ENERGIE OF THE ION-ELECTRON SYSTEM (eV)
  ---------------------------------------------------
  free  energy   TOTEN  =      -416.63479341 eV
  energy  without entropy=     -416.63479341  energy(sigma->0) =     -416.63479341
  in kB      -8.45517    -8.71655    -8.71768     0.28706    -0.14143    -0.08360
  external pressure =       -8.63 kB  Pullay stress =        0.00 kB
 VOLUME and BASIS-vectors are now :
 -----------------------------------------------------------------------------
  energy-cutoff  :      600.00
  volume of cell :      538.80
      direct lattice vectors                 reciprocal lattice vectors
     7.765594288 -0.010523507  0.045523499     0.128797174 -0.065768570 -0.019302523
     3.667290310  7.165849442  0.054343124     0.000329253  0.139563565 -0.023902943
     2.298512263  1.655339599  9.696792969    -0.000606509 -0.000473384  0.103351457
  length of vectors
     7.765734851  8.049929789 10.102034532     0.145899981  0.141596073  0.103354320

VASP's OUTCAR for polymorph S39, relaxed in r2SCAN+D3(BJ)
  FREE ENERGIE OF THE ION-ELECTRON SYSTEM (eV)
  ---------------------------------------------------
  free  energy   TOTEN  =      -430.24337658 eV
  energy  without entropy=     -430.24337658  energy(sigma->0) =     -430.24337658
 Edisp (eV)   -3.51052
  in kB      -7.81698    -7.80642    -7.79282    -0.02650     0.03941     0.14460
  external pressure =       -7.81 kB  Pullay stress =        0.00 kB
 VOLUME and BASIS-vectors are now :
 -----------------------------------------------------------------------------
  energy-cutoff  :      600.00
  volume of cell :      535.26
      direct lattice vectors                 reciprocal lattice vectors
     6.648513255  0.003092104  0.001814098     0.150396962  0.022990717  0.007009368
    -1.165935475  7.625943740  0.003886381    -0.000071853  0.131100003  0.039876489
    -0.001144966 -3.210375087 10.554592700    -0.000025823 -0.000052225  0.094729597
  length of vectors
     6.648514221  7.714560167 11.032041360     0.152305451  0.137030473  0.094729615

VASP's OUTCAR for polymorph S39, relaxed in r2SCAN+D4
  FREE ENERGIE OF THE ION-ELECTRON SYSTEM (eV)
  ---------------------------------------------------
  free  energy   TOTEN  =      -429.51932638 eV
  energy  without entropy=     -429.51932638  energy(sigma->0) =     -429.51932638
  Edisp (eV):   -2.75521
  in kB      -9.65351    -9.67523    -9.62887     0.05449     0.08158     0.07410
  external pressure =       -9.65 kB  Pullay stress =        0.00 kB
 VOLUME and BASIS-vectors are now :
 -----------------------------------------------------------------------------
  energy-cutoff  :      600.00
  volume of cell :      540.68
      direct lattice vectors                 reciprocal lattice vectors
     6.665224965  0.000056598  0.011852440     0.150020253  0.022958195  0.006746877
    -1.172354279  7.658794453  0.006638530    -0.000071645  0.130523503  0.039666499
     0.016244958 -3.217747517 10.588099509    -0.000167889 -0.000107535  0.094413233
  length of vectors
     6.665235504  7.748005621 11.066255653     0.151916672  0.136417818  0.094413443

VASP's OUTCAR for polymorph S39, relaxed in r2SCAN+rVV10
  FREE ENERGIE OF THE ION-ELECTRON SYSTEM (eV)
  ---------------------------------------------------
  free  energy   TOTEN  =      -416.74062011 eV
  energy  without entropy=     -416.74062011  energy(sigma->0) =     -416.74062011
  in kB      -9.03948    -9.22381    -9.08636     0.04954     0.07913     0.07683
  external pressure =       -9.12 kB  Pullay stress =        0.00 kB
 VOLUME and BASIS-vectors are now :
 -----------------------------------------------------------------------------
  energy-cutoff  :      600.00
  volume of cell :      535.87
      direct lattice vectors                 reciprocal lattice vectors
     6.654132392 -0.028968300  0.006568835     0.150373268  0.022445421  0.007089683
    -1.137227249  7.631748140 -0.040794447     0.000532943  0.131320834  0.039256731
    -0.026734394 -3.161332098 10.575587993    -0.000091346  0.000492618  0.094704416
  length of vectors
     6.654198690  7.716121414 11.038015979     0.152204403  0.137063987  0.094705741

VASP's OUTCAR for polymorph S17, relaxed in r2SCAN+D3(BJ)
  FREE ENERGIE OF THE ION-ELECTRON SYSTEM (eV)
  ---------------------------------------------------
  free  energy   TOTEN  =      -430.12660608 eV
  energy  without entropy=     -430.12660608  energy(sigma->0) =     -430.12660608
 Edisp (eV)   -3.51100
  in kB      -8.38306    -8.05953    -8.31613     0.08243    -0.03552     0.05641
  external pressure =       -8.25 kB  Pullay stress =        0.00 kB
 VOLUME and BASIS-vectors are now :
 -----------------------------------------------------------------------------
  energy-cutoff  :      600.00
  volume of cell :      535.64
      direct lattice vectors                 reciprocal lattice vectors
     7.206892271 -0.001131422 -0.001173790     0.138752008 -0.004643481 -0.020420127
     0.274872947  8.191019561  0.005109281     0.000010969  0.122115969 -0.050360797
     1.460940668  3.742743571  9.075805136     0.000017939 -0.000069346  0.110208772
  length of vectors
     7.206892456  8.195631927  9.925357220     0.140323424  0.132092846  0.110208795

VASP's OUTCAR for polymorph S17, relaxed in r2SCAN+D4
  FREE ENERGIE OF THE ION-ELECTRON SYSTEM (eV)
  ---------------------------------------------------
  free  energy   TOTEN  =      -429.39816058 eV
  energy  without entropy=     -429.39816058  energy(sigma->0) =     -429.39816058
  Edisp (eV):   -2.76039
  in kB      -8.54269    -8.17475    -8.48712     0.12672     0.10816     0.08347
  external pressure =       -8.40 kB  Pullay stress =        0.00 kB
 VOLUME and BASIS-vectors are now :
 -----------------------------------------------------------------------------
  energy-cutoff  :      600.00
  volume of cell :      539.65
      direct lattice vectors                 reciprocal lattice vectors
     7.220177689 -0.004593817 -0.006619061     0.138479276 -0.004536815 -0.020272094
     0.271445397  8.221541735  0.014302649     0.000031234  0.121718344 -0.050405002
     1.454984532  3.766440543  9.096127976     0.000100719 -0.000194690  0.110001392
  length of vectors
     7.220182184  8.226034018  9.952014797     0.140028748  0.131742250  0.110001611

VASP's OUTCAR for polymorph S17, relaxed in r2SCAN+rVV10
  FREE ENERGIE OF THE ION-ELECTRON SYSTEM (eV)
  ---------------------------------------------------
  free  energy   TOTEN  =      -416.61432750 eV
  energy  without entropy=     -416.61432750  energy(sigma->0) =     -416.61432750
  in kB      -8.49748    -8.52277    -8.52031     0.01666    -0.02897    -0.01309
  external pressure =       -8.51 kB  Pullay stress =        0.00 kB
 VOLUME and BASIS-vectors are now :
 -----------------------------------------------------------------------------
  energy-cutoff  :      600.00
  volume of cell :      535.04
      direct lattice vectors                 reciprocal lattice vectors
     7.202893483  0.006602047 -0.012504215     0.138801237 -0.004471022 -0.020712676
     0.268555646  8.189658929  0.031850686    -0.000198591  0.122305478 -0.049820488
     1.474572644  3.702056386  9.082386669     0.000191792 -0.000435064  0.110249415
  length of vectors
     7.202907363  8.194122892  9.918131557     0.140409360  0.132063433  0.110250441

VASP's OUTCAR for polymorph S18, relaxed in r2SCAN+D3(BJ)
  FREE ENERGIE OF THE ION-ELECTRON SYSTEM (eV)
  ---------------------------------------------------
  free  energy   TOTEN  =      -430.21736522 eV
  energy  without entropy=     -430.21736522  energy(sigma->0) =     -430.21736522
 Edisp (eV)   -3.55364
  in kB      -7.68930    -7.70380    -7.96360    -0.10870    -0.14527     0.06304
  external pressure =       -7.79 kB  Pullay stress =        0.00 kB
 VOLUME and BASIS-vectors are now :
 -----------------------------------------------------------------------------
  energy-cutoff  :      600.00
  volume of cell :      529.42
      direct lattice vectors                 reciprocal lattice vectors
     7.605686736 -0.006828503  0.002826313     0.131448778 -0.059119004 -0.057291801
     3.415009372  7.588771603  0.004506560     0.000113487  0.131714941  0.012833240
     3.593445744 -0.896530246  9.169829260    -0.000040571 -0.000046510  0.109064636
  length of vectors
     7.605690327  8.321764462  9.889508959     0.155100575  0.132338697  0.109064654

VASP's OUTCAR for polymorph S18, relaxed in r2SCAN+D4
  FREE ENERGIE OF THE ION-ELECTRON SYSTEM (eV)
  ---------------------------------------------------
  free  energy   TOTEN  =      -429.48439601 eV
  energy  without entropy=     -429.48439601  energy(sigma->0) =     -429.48439601
  Edisp (eV):   -2.78842
  in kB      -7.75311    -7.66101    -7.73298    -0.01085     0.02066     0.00451
  external pressure =       -7.72 kB  Pullay stress =        0.00 kB
 VOLUME and BASIS-vectors are now :
 -----------------------------------------------------------------------------
  energy-cutoff  :      600.00
  volume of cell :      534.81
      direct lattice vectors                 reciprocal lattice vectors
     7.643871677 -0.010038233  0.001926306     0.130760815 -0.058897394 -0.057164934
     3.428992027  7.610119444  0.002826783     0.000169226  0.131322967  0.012828309
     3.610759205 -0.902280808  9.188986440    -0.000027464 -0.000028052  0.108833968
  length of vectors
     7.643878511  8.346970245  9.914089191     0.154386280  0.131948156  0.108833975

VASP's OUTCAR for polymorph S18, relaxed in r2SCAN+rVV10
  FREE ENERGIE OF THE ION-ELECTRON SYSTEM (eV)
  ---------------------------------------------------
  free  energy   TOTEN  =      -416.71711962 eV
  energy  without entropy=     -416.71711962  energy(sigma->0) =     -416.71711962
  in kB      -5.22894    -5.21013    -5.22292    -0.05117     0.01230    -0.05249
  external pressure =       -5.22 kB  Pullay stress =        0.00 kB
 VOLUME and BASIS-vectors are now :
 -----------------------------------------------------------------------------
  energy-cutoff  :      600.00
  volume of cell :      530.73
      direct lattice vectors                 reciprocal lattice vectors
     7.618817383 -0.021207184 -0.041266910     0.130774651 -0.059792988 -0.057764807
     3.448738853  7.578696335 -0.037138150     0.000434887  0.131812422  0.012551392
     3.642731689 -0.884473729  9.162365789     0.000590766  0.000264975  0.108932822
  length of vectors
     7.618958657  8.326572948  9.899532049     0.154964459  0.132409370  0.108934746

VASP's OUTCAR for polymorph S151, relaxed in r2SCAN+D3(BJ)
  FREE ENERGIE OF THE ION-ELECTRON SYSTEM (eV)
  ---------------------------------------------------
  free  energy   TOTEN  =      -430.02405964 eV
  energy  without entropy=     -430.02405964  energy(sigma->0) =     -430.02405964
 Edisp (eV)   -3.72997
  in kB      -9.31320    -9.11709    -9.07375     0.13795    -0.13467     0.00800
  external pressure =       -9.17 kB  Pullay stress =        0.00 kB
 VOLUME and BASIS-vectors are now :
 -----------------------------------------------------------------------------
  energy-cutoff  :      600.00
  volume of cell :      503.76
      direct lattice vectors                 reciprocal lattice vectors
     7.346372039  0.013485990  0.004522006     0.136239388 -0.051757051 -0.036981932
     2.828564701  7.441328928  0.005967369    -0.000243097  0.134481923 -0.006134445
     2.665362329  0.425550649  9.223479361    -0.000066637 -0.000061632  0.108441056
  length of vectors
     7.346385809  7.960790796  9.610297665     0.150358326  0.134621982  0.108441094

VASP's OUTCAR for polymorph S151, relaxed in r2SCAN+D4
  FREE ENERGIE OF THE ION-ELECTRON SYSTEM (eV)
  ---------------------------------------------------
  free  energy   TOTEN  =      -429.22366589 eV
  energy  without entropy=     -429.22366589  energy(sigma->0) =     -429.22366589
  Edisp (eV):   -2.90454
  in kB      -9.22621    -9.26487    -9.32245    -0.01052     0.00701    -0.03636
  external pressure =       -9.27 kB  Pullay stress =        0.00 kB
 VOLUME and BASIS-vectors are now :
 -----------------------------------------------------------------------------
  energy-cutoff  :      600.00
  volume of cell :      508.01
      direct lattice vectors                 reciprocal lattice vectors
     7.378125798  0.029378823  0.011587831     0.135800412 -0.051864296 -0.037005104
     2.856823807  7.468120601  0.016998447    -0.000524183  0.134117300 -0.006275526
     2.686637177  0.442794209  9.238758633    -0.000169365 -0.000181712  0.108297610
  length of vectors
     7.378193389  7.995908736  9.631653395     0.150003449  0.134265063  0.108297895
